# Phonons of RbSrAs in DFT: Rb2Sr2AsN

Calculated with VASP (r²SCAN+rVV10) and phonopy.

## The displacements

| Run | Atom | Displacement (Å) | Energy above the undisplaced cell (meV) | Restoring force over displacement (eV/Å²) | Electronic steps |
| --- | --- | --- | --- | --- | --- |
| 1 | As 1 | 0.0000 −0.0101 −0.0172 | 0.86 | 3.933 | 12 |
| 2 | As 1 | −0.0172 −0.0101 0.0000 | 0.70 | 3.815 | 10 |
| 3 | Rb 9 | 0.0000 −0.0101 −0.0172 | 0.31 | 1.619 | 10 |
| 4 | Rb 9 | −0.0172 −0.0101 0.0000 | 0.32 | 1.610 | 12 |
| 5 | Sr 17 | 0.0000 −0.0101 −0.0172 | 0.98 | 4.420 | 10 |
| 6 | Sr 17 | −0.0172 −0.0101 0.0000 | 0.91 | 4.399 | 10 |
| 7 | As 1 | 0.0000 0.0101 0.0172 | 0.70 | 3.899 | 11 |
| 8 | As 1 | 0.0172 0.0101 0.0000 | 0.85 | 3.923 | 13 |
| 9 | Rb 9 | 0.0000 0.0101 0.0172 | 0.35 | 1.636 | 10 |
| 10 | Rb 9 | 0.0172 0.0101 0.0000 | 0.32 | 1.598 | 13 |
| 11 | Sr 17 | 0.0000 0.0101 0.0172 | 0.79 | 4.386 | 12 |
| 12 | Sr 17 | 0.0172 0.0101 0.0000 | 0.83 | 4.301 | 11 |

## The run that the report quotes

```
DAV:   6    -0.421655939398E+03    0.51057E-03   -0.30113E-03  4032   0.170E-01    0.111E+00
DAV:   7    -0.421655944215E+03   -0.48174E-05   -0.20449E-04  4040   0.535E-02    0.703E-01
DAV:   8    -0.421655935685E+03    0.85309E-05   -0.10958E-04  3776   0.289E-02    0.102E-01
DAV:   9    -0.421655936763E+03   -0.10780E-05   -0.11498E-05  3024   0.126E-02    0.319E-02
DAV:  10    -0.421655939145E+03   -0.23830E-05   -0.11392E-06  1816   0.609E-03    0.287E-02
DAV:  11    -0.421655940429E+03   -0.12835E-05   -0.54770E-07  1480   0.471E-03    0.911E-03
DAV:  12    -0.421655940927E+03   -0.49786E-06   -0.28247E-07  1472   0.331E-03
   1 F= -.42165594E+03 E0= -.42165594E+03  d E =-.180062E-16
```

```
  FREE ENERGIE OF THE ION-ELECTRON SYSTEM (eV)
  ---------------------------------------------------
  free  energy   TOTEN  =      -421.65594093 eV

  energy  without entropy=     -421.65594093  energy(sigma->0) =     -421.65594093
 POSITION                                       TOTAL-FORCE (eV/Angst)
 -----------------------------------------------------------------------------------
     -6.26555     -9.20065      0.91153        -0.005724      0.002878      0.010966
     -6.26555     -9.20065     -8.03138        -0.005437     -0.001546      0.006851
     -1.78945     -9.20065      3.55992         0.005725      0.001410      0.021176
     -1.78945     -3.94313      3.55992        -0.003621     -0.000814     -0.004701
     -7.16273    -11.82940     -3.55992         0.002645      0.001491      0.002524
     -7.16273     -6.57189     -3.55992         0.004119     -0.000197      0.003366
     -2.68664     -6.57189      8.03138         0.000899      0.021001      0.010703
     -2.68664     -6.57189     -0.91153         0.004598      0.002168      0.000092
     -0.11551     -6.57189      1.49596         0.004801      0.003673     -0.001861
     -0.11551     -1.31438      1.49596        -0.001451      0.000124     -0.003610
     -4.59160     -6.57189      2.97550        -0.006545      0.009980      0.008159
     -4.59160     -6.57189     -5.96742        -0.000881     -0.003408      0.000065
     -4.36058     -9.20065      5.96742        -0.000410      0.000446      0.000725
     -4.36058     -9.20065     -2.97550         0.003748     -0.001519      0.008301
     -8.83668    -14.45816     -1.49596        -0.005658     -0.001711      0.002752
     -8.83668     -9.20065     -1.49596        -0.000169      0.000613      0.002173
     -3.13953     -9.19051      0.76361        -0.005736     -0.044423     -0.070353
     -3.13953     -3.94313      0.74637         0.002418      0.003576      0.004110
     -7.61563     -9.20065      3.72509         0.000701      0.000128     -0.004939
     -7.61563     -9.20065     -5.21782         0.003901      0.000166     -0.004918
     -1.33656     -6.57189      5.21782        -0.002210      0.002857      0.010392
     -1.33656     -6.57189     -3.72509        -0.001594     -0.002146      0.007438
     -5.81266    -11.82940     -0.74637         0.008273      0.006223     -0.002590
     -5.81266     -6.57189     -0.74637        -0.002392     -0.000970     -0.006821
 -----------------------------------------------------------------------------------
    total drift:                                0.000003     -0.000037     -0.000037
```

## Frequencies at the wave vectors that the supercell holds, in THz

(0.500, 0.500, 0.500): 1.51 1.51 1.51 1.51 1.81 1.81 1.81 1.81 1.92 1.92 1.92 1.92 2.27 2.27 2.27 2.27 2.68 2.68 2.68 2.68 3.67 3.67 3.67 3.67 3.98 3.98 3.98 3.98 4.20 4.20 4.20 4.20 4.67 4.67 4.67 4.67

Further known sources of error: the phonons' missing dipole–dipole term.
